# A search for the first reaction for S514: SrCuHg3Au2I12

Its self-consistent runs, the preliminary ones and those for corrections included. Energies and band edges depend on the cutoff and k-points, and different programs and functionals share no zero
| Program | Functional | Cutoff (eV) | Cell | Å³/atom | k-points | Energy (eV) | Pressure (GPa) | Largest force (eV/Å) |
| --- | --- | --- | --- | --- | --- | --- | --- | --- |
| VASP | r2scan+rvv10 (spin) | 500 | Au8I24 | 41.579 | 4 | −980.56794 |  | 0.1310 |
| VASP | r2scan+rvv10 | 600 | Au8I24 | 37.259 | 4 | −981.29786 | 0.022 | 0.0123 |
| VASP | r2scan+rvv10 | 600 | Au8I24 | 37.324 | 5 | −981.30516 | 0.012 | 0.0045 |
| VASP | r2scan+rvv10 | 600 | Au8I24 | 37.324 | 16 | −981.28578 | −0.012 | 0.0216 |
| VASP | r2scan+rvv10 | 600 | Au8I24 | 37.324 | 11 | −981.28675 | 0.067 | 0.0208 |
| VASP | r2scan+rvv10 (spin) | 500 | Au4I4 | 33.309 | 6 | −295.33720 |  | 0.1507 |
| VASP | r2scan+rvv10 | 600 | Au4I4 | 32.507 | 6 | −295.34032 | 0.026 | 0.0066 |
| VASP | r2scan+rvv10 | 600 | Au4I4 | 32.507 | 18 | −295.38504 | −0.119 | 0.0172 |
| VASP | r2scan+rvv10 (spin) | 500 | Cu3I4 | 29.843 | 4 | −130.52429 |  | 0.0013 |
| VASP | r2scan+rvv10 | 600 | Cu3I4 | 29.058 | 8 | −130.57113 | −0.020 | 0.0065 |
| VASP | r2scan+rvv10 (spin) | 500 | Cu3I4 | 29.058 | 10 | −130.52434 |  | 0.0029 |
| VASP | r2scan+rvv10 | 500 | Cu3I4 | 29.058 | 10 | −130.52428 |  | 0.0025 |
| VASP | r2scan+rvv10 (spin) | 500 | Cu3I4 | 29.058 | 18 | −130.52384 |  | 0.0033 |
| VASP | r2scan+rvv10 (spin) | 500 | Cu6I8 | 29.058 | 13 | −261.07778 |  | 0.0092 |
| VASP | r2scan+rvv10 | 500 | Cu3I4 | 29.058 | 14 | −130.53471 |  | 0.0089 |
| VASP | r2scan+rvv10 | 600 | Cu3I4 | 29.058 | 19 | −130.52754 | 0.071 | 0.0033 |
| VASP | r2scan+rvv10 (spin) | 500 | Hg2I4 | 42.155 | 9 | −196.68224 |  | 0.0675 |
| VASP | r2scan+rvv10 | 600 | Hg2I4 | 40.215 | 7 | −196.70059 | 0.029 | 0.0089 |
| VASP | r2scan+rvv10 | 600 | Hg2I4 | 40.231 | 7 | −196.70063 | 0.001 | 0.0014 |
| VASP | r2scan+rvv10 | 600 | Hg2I4 | 40.231 | 26 | −196.73687 | −0.087 | 0.0207 |
| VASP | r2scan+rvv10 (spin) | 500 | Sr4I8 | 43.413 | 6 | −296.23889 |  | 0.0494 |
| VASP | r2scan+rvv10 | 600 | Sr4I8 | 42.576 | 5 | −296.23438 | −0.005 | 0.0043 |
| VASP | r2scan+rvv10 | 600 | Sr4I8 | 42.576 | 15 | −296.26948 | −0.051 | 0.0083 |
| VASP | r2scan+rvv10 (spin) | 500 | Li1F3 | 11.121 | 16 | −18.66044 |  | 0.1410 |
| VASP | r2scan+rvv10 | 600 | Li1F3 | 10.552 | 10 | −18.66718 | −0.050 | 0.0017 |
| VASP | r2scan+rvv10 | 600 | Li1F3 | 10.552 | 58 | −18.66886 | −0.058 | 0.0031 |
| VASP | r2scan+rvv10 (spin) | 500 | Li4F3 | 9.620 | 14 | −43.44792 |  | 0.6226 |
| VASP | r2scan+rvv10 | 600 | Li4F3 | 9.490 | 20 | −43.52437 | −0.056 | 0.0113 |
| VASP | r2scan+rvv10 | 600 | Li4F3 | 9.490 | 88 | −43.51629 | −0.283 | 0.0109 |
| VASP | r2scan+rvv10 (spin) | 500 | Li1F1 | 8.176 | 20 | −13.27824 |  | 0.0000 |
| VASP | r2scan+rvv10 | 600 | Li1F1 | 7.865 | 16 | −13.28396 | 0.098 | 0.0000 |
| VASP | r2scan+rvv10 | 600 | Li1F1 | 7.865 | 56 | −13.28395 | −0.220 | 0.0000 |
| VASP | r2scan+rvv10 (spin) | 500 | Li2F2 | 9.887 | 21 | −26.37301 |  | 0.0096 |
| VASP | r2scan+rvv10 | 600 | Li2F2 | 9.807 | 15 | −26.37538 | 0.015 | 0.0049 |
| VASP | r2scan+rvv10 | 600 | Li2F2 | 9.807 | 56 | −26.37534 | −0.107 | 0.0024 |
| VASP | r2scan+rvv10 (spin) | 500 | Li1F1 | 8.054 | 20 | −12.66042 |  | 0.0000 |
| VASP | r2scan+rvv10 | 600 | Li1F1 | 7.894 | 19 | −12.66759 | 0.078 | 0.0000 |
| VASP | r2scan+rvv10 | 600 | Li1F1 | 7.894 | 60 | −12.66755 | 0.007 | 0.0000 |
| VASP | r2scan+rvv10 (spin) | 500 | Li1I1 | 26.575 | 10 | −31.13830 |  | 0.0000 |
| VASP | r2scan+rvv10 | 600 | Li1I1 | 26.802 | 8 | −31.13117 | −0.007 | 0.0000 |
| VASP | r2scan+rvv10 | 600 | Li1I1 | 26.802 | 20 | −31.14551 | −0.154 | 0.0000 |
| VASP | r2scan+rvv10 (spin) | 500 | Li2Au2I8 | 35.010 | 6 | −307.71957 |  | 0.0948 |
| VASP | r2scan+rvv10 | 600 | Li2Au2I8 | 33.464 | 5 | −307.78333 | 0.012 | 0.0073 |
| VASP | r2scan+rvv10 | 600 | Li2Au2I8 | 33.464 | 21 | −307.79130 | −0.053 | 0.0211 |
| VASP | r2scan+rvv10 (spin) | 500 | Sr2I2F2 | 27.229 | 9 | −112.40481 |  | 0.0550 |
| VASP | r2scan+rvv10 | 600 | Sr2I2F2 | 26.450 | 6 | −112.43005 | 0.024 | 0.0048 |
| VASP | r2scan+rvv10 | 600 | Sr2I2F2 | 26.450 | 24 | −112.43281 | 0.044 | 0.0049 |
| VASP | r2scan+rvv10 (spin) | 500 | Cu2Hg1I4 | 33.114 | 6 | −168.84846 |  | 0.0066 |
| VASP | r2scan+rvv10 | 600 | Cu2Hg1I4 | 32.148 | 6 | −168.87417 | 0.019 | 0.0017 |
| VASP | r2scan+rvv10 | 600 | Cu2Hg1I4 | 32.148 | 21 | −168.88227 | 0.003 | 0.0063 |
| VASP | r2scan+rvv10 | 600 | Cu2Hg1I4 | 32.148 | 18 | −168.88302 | 0.007 | 0.0069 |
